# Phonons of S6 in DFT: Ba4SnW3O14

Calculated with VASP (r²SCAN+rVV10) and phonopy.

## The displacements

| Run | Atom | Displacement (Å) | Energy above the undisplaced cell (meV) | Restoring force over displacement (eV/Å²) | Electronic steps |
| --- | --- | --- | --- | --- | --- |
| 1 | O 1 | −0.0115 −0.0106 0.0125 | 1.03 | 4.714 | 15 |
| 2 | O 1 | 0.0115 −0.0106 −0.0125 | 6.07 | 28.662 | 13 |
| 3 | O 1 | 0.0152 0.0084 0.0099 | 2.48 | 11.043 | 12 |
| 4 | O 5 | −0.0115 −0.0106 0.0125 | 3.76 | 18.317 | 12 |
| 5 | O 5 | 0.0115 −0.0106 −0.0125 | 1.90 | 6.255 | 13 |
| 6 | O 5 | 0.0152 0.0084 0.0099 | 2.01 | 6.646 | 11 |
| 7 | O 17 | −0.0115 −0.0106 0.0125 | 3.39 | 15.136 | 19 |
| 8 | O 17 | 0.0115 −0.0106 −0.0125 | 4.48 | 19.402 | 14 |
| 9 | O 17 | 0.0152 0.0084 0.0099 | 3.72 | 19.860 | 13 |
| 10 | O 25 | −0.0115 −0.0106 0.0125 | 4.96 | 25.709 | 12 |
| 11 | O 25 | 0.0115 −0.0106 −0.0125 | 2.56 | 7.944 | 11 |
| 12 | O 25 | 0.0152 0.0084 0.0099 | 0.96 | 5.957 | 12 |
| 13 | O 29 | −0.0115 −0.0106 0.0125 | 1.11 | 4.146 | 12 |
| 14 | O 29 | 0.0115 −0.0106 −0.0125 | 3.13 | 13.023 | 14 |
| 15 | O 29 | 0.0152 0.0084 0.0099 | 2.04 | 11.817 | 12 |
| 16 | O 41 | −0.0115 −0.0106 0.0125 | 2.57 | 9.521 | 13 |
| 17 | O 41 | 0.0152 0.0084 0.0099 | 4.37 | 19.977 | 12 |
| 18 | O 45 | −0.0115 −0.0106 0.0125 | 2.87 | 12.603 | 14 |
| 19 | O 45 | 0.0152 0.0084 0.0099 | 3.61 | 12.889 | 11 |
| 20 | O 49 | −0.0115 −0.0106 0.0125 | 5.56 | 23.351 | 13 |
| 21 | O 49 | 0.0115 −0.0106 −0.0125 | 1.44 | 7.303 | 13 |
| 22 | O 49 | 0.0152 0.0084 0.0099 | 2.04 | 6.816 | 13 |
| 23 | Sn 57 | −0.0115 −0.0106 0.0125 | 2.82 | 11.580 | 11 |
| 24 | Sn 57 | 0.0152 0.0084 0.0099 | 2.18 | 10.447 | 14 |
| 25 | Ba 61 | −0.0115 −0.0106 0.0125 | 1.50 | 6.101 | 11 |
| 26 | Ba 61 | 0.0152 0.0084 0.0099 | 1.61 | 5.918 | 13 |
| 27 | Ba 65 | −0.0115 −0.0106 0.0125 | 1.47 | 5.955 | 14 |
| 28 | Ba 65 | 0.0152 0.0084 0.0099 | 2.00 | 8.342 | 12 |
| 29 | Ba 69 | −0.0115 −0.0106 0.0125 | 1.55 | 6.413 | 12 |
| 30 | Ba 69 | 0.0115 −0.0106 −0.0125 | 1.47 | 5.585 | 11 |
| 31 | Ba 69 | 0.0152 0.0084 0.0099 | 1.71 | 6.425 | 14 |
| 32 | W 77 | −0.0115 −0.0106 0.0125 | 8.75 | 45.218 | 14 |
| 33 | W 77 | 0.0152 0.0084 0.0099 | 7.47 | 44.327 | 13 |
| 34 | W 81 | −0.0115 −0.0106 0.0125 | 10.10 | 45.288 | 12 |
| 35 | W 81 | 0.0115 −0.0106 −0.0125 | 10.76 | 55.331 | 12 |
| 36 | W 81 | 0.0152 0.0084 0.0099 | 9.37 | 44.299 | 14 |
| 37 | O 1 | 0.0115 0.0106 −0.0125 | 1.41 | 4.869 | 12 |
| 38 | O 1 | −0.0115 0.0106 0.0125 | 6.46 | 31.386 | 12 |
| 39 | O 1 | −0.0152 −0.0084 −0.0099 | 2.46 | 11.062 | 14 |
| 40 | O 5 | 0.0115 0.0106 −0.0125 | 4.10 | 18.417 | 15 |
| 41 | O 5 | −0.0115 0.0106 0.0125 | 1.12 | 6.219 | 18 |
| 42 | O 5 | −0.0152 −0.0084 −0.0099 | 1.17 | 6.653 | 13 |
| 43 | O 17 | 0.0115 0.0106 −0.0125 | 3.25 | 15.533 | 13 |
| 44 | O 17 | −0.0115 0.0106 0.0125 | 3.65 | 18.667 | 12 |
| 45 | O 17 | −0.0152 −0.0084 −0.0099 | 4.60 | 19.106 | 13 |
| 46 | O 25 | 0.0115 0.0106 −0.0125 | 5.47 | 23.923 | 13 |
| 47 | O 25 | −0.0115 0.0106 0.0125 | 1.13 | 7.910 | 12 |
| 48 | O 25 | −0.0152 −0.0084 −0.0099 | 1.91 | 5.797 | 13 |
| 49 | O 29 | 0.0115 0.0106 −0.0125 | 1.08 | 4.181 | 15 |
| 50 | O 29 | −0.0115 0.0106 0.0125 | 2.66 | 13.284 | 18 |
| 51 | O 29 | −0.0152 −0.0084 −0.0099 | 3.28 | 12.172 | 12 |
| 52 | O 41 | 0.0115 0.0106 −0.0125 | 1.78 | 9.738 | 12 |
| 53 | O 41 | −0.0152 −0.0084 −0.0099 | 3.85 | 18.540 | 12 |
| 54 | O 45 | 0.0115 0.0106 −0.0125 | 2.57 | 11.980 | 14 |
| 55 | O 45 | −0.0152 −0.0084 −0.0099 | 2.08 | 13.012 | 14 |
| 56 | O 49 | 0.0115 0.0106 −0.0125 | 4.63 | 25.022 | 13 |
| 57 | O 49 | −0.0115 0.0106 0.0125 | 1.98 | 7.218 | 14 |
| 58 | O 49 | −0.0152 −0.0084 −0.0099 | 1.23 | 6.930 | 15 |
| 59 | Sn 57 | 0.0115 0.0106 −0.0125 | 2.48 | 12.356 | 13 |
| 60 | Sn 57 | −0.0152 −0.0084 −0.0099 | 2.66 | 11.073 | 14 |
| 61 | Ba 61 | 0.0115 0.0106 −0.0125 | 1.48 | 6.149 | 16 |
| 62 | Ba 61 | −0.0152 −0.0084 −0.0099 | 1.28 | 5.993 | 16 |
| 63 | Ba 65 | 0.0115 0.0106 −0.0125 | 1.43 | 5.927 | 12 |
| 64 | Ba 65 | −0.0152 −0.0084 −0.0099 | 1.84 | 8.291 | 12 |
| 65 | Ba 69 | 0.0115 0.0106 −0.0125 | 1.54 | 6.401 | 13 |
| 66 | Ba 69 | −0.0115 0.0106 0.0125 | 1.30 | 5.631 | 11 |
| 67 | Ba 69 | −0.0152 −0.0084 −0.0099 | 1.38 | 6.400 | 11 |
| 68 | W 77 | 0.0115 0.0106 −0.0125 | 9.57 | 44.026 | 17 |
| 69 | W 77 | −0.0152 −0.0084 −0.0099 | 10.79 | 44.474 | 14 |
| 70 | W 81 | 0.0115 0.0106 −0.0125 | 8.63 | 45.748 | 12 |
| 71 | W 81 | −0.0115 0.0106 0.0125 | 11.60 | 53.929 | 17 |
| 72 | W 81 | −0.0152 −0.0084 −0.0099 | 9.09 | 45.504 | 13 |

## The run that the report quotes

```
DAV:   6    -0.173883887983E+04    0.95522E-04   -0.23308E-02  1760   0.996E-01    0.101E+00
DAV:   7    -0.173883885286E+04    0.26979E-04   -0.54125E-03  1752   0.389E-01    0.140E-01
DAV:   8    -0.173883882460E+04    0.28259E-04   -0.10831E-03  1720   0.237E-01    0.296E-01
DAV:   9    -0.173883883313E+04   -0.85330E-05   -0.36322E-04  1416   0.843E-02    0.130E-01
DAV:  10    -0.173883883050E+04    0.26319E-05   -0.88064E-05  1400   0.620E-02    0.865E-02
DAV:  11    -0.173883881907E+04    0.11427E-04   -0.24569E-05   968   0.269E-02    0.158E-02
DAV:  12    -0.173883882010E+04   -0.10267E-05   -0.73498E-06   792   0.250E-02
   1 F= -.17388388E+04 E0= -.17388388E+04  d E =-.744369E-46
```

```
  FREE ENERGIE OF THE ION-ELECTRON SYSTEM (eV)
  ---------------------------------------------------
  free  energy   TOTEN  =     -1738.83882010 eV

  energy  without entropy=    -1738.83882010  energy(sigma->0) =    -1738.83882010
 POSITION                                       TOTAL-FORCE (eV/Angst)
 -----------------------------------------------------------------------------------
      6.86887     -4.26254     -1.10160         0.000650     -0.010096      0.008785
      4.79558     -4.26254      5.76378        -0.000115     -0.007605      0.008984
      9.00509      1.53135      5.75847        -0.004336     -0.004197      0.005593
     -3.62345     -4.26254      5.77438         0.132153     -0.399756     -0.345906
      0.45628     -4.33436      8.13981        -0.037165      0.020163     -0.016876
      4.66579      1.45952      8.13451        -0.028798      0.007431      0.000330
      8.87531     -4.33436      8.12921        -0.038802     -0.000657      0.003089
      2.52957     -4.33436      1.27443        -0.031638      0.046135     -0.019664
      0.58606     -1.53135      5.76908        -0.005533     -0.001001      0.011471
     11.07838     -1.53135     -1.10690         0.000752      0.007548      0.009511
      9.00509     -1.53135      5.75847        -0.011226      0.011157      0.002516
      2.65935     -1.53135     -1.09630         0.007114      0.036043     -0.002512
      6.73908     -1.45952      1.26913        -0.032224     -0.004674     -0.004665
      4.66579     -1.45952      8.13451        -0.030384     -0.006170     -0.000469
      8.87531      4.33436      8.12921        -0.030277     -0.010617     -0.003859
      2.52957     -7.25341      1.27443        -0.013674     -0.066498     -0.075002
     -1.61949     -2.75522      7.04471        -0.062826     -0.002106     -0.006273
      8.87283     -2.75522      0.16873         0.008290      0.021637      0.019443
      6.79954     -2.75522      7.03410        -0.006318      0.022572      0.020240
      0.45380     -2.75522      0.17933         0.007704      0.025431      0.017483
      4.66332     -3.03867      0.17403         0.007738     -0.018657      0.017368
      2.59003     -3.03867      7.03941        -0.003454     -0.021889      0.018811
      6.79954      2.75522      7.03410         0.005587     -0.022216      0.020714
      0.45380     -8.83255      0.17933         0.326637     -0.058071     -0.054415
      4.43765     -1.63682      5.56912        -0.003808      0.017039      0.041599
      8.64716      4.15706      5.56382        -0.001248      0.018731      0.039380
      2.30143     -7.43071     -1.29096         0.041469     -0.002985     -0.029144
      6.51094     -1.63682     -1.29626        -0.008740      0.022529      0.046073
      2.61056     -1.66541      1.61184         0.017566      0.017553      0.021522
      0.53727     -1.66541      8.47722         0.011907     -0.000823      0.007971
     11.02959     -1.66541      1.60124         0.019393      0.010408      0.027434
      8.95630     -1.66541      8.46662         0.004159      0.024566      0.038207
      4.43765      1.63682      5.56912        -0.002990     -0.017460      0.041951
      8.64716     -4.15706      5.56382        -0.009031     -0.022357      0.034387
      2.30143     -4.15706     -1.29096        -0.001449     -0.011722      0.035679
      0.22814     -4.15706      5.57442        -0.011785     -0.010949      0.048577
      2.61056     -9.92236      1.61184         0.043492     -0.037861     -0.016535
      6.82007     -4.12847      1.60654         0.018322     -0.010113      0.022941
      4.74678     -4.12847      8.47192         0.014984     -0.012395      0.025703
      8.95630      1.66541      8.46662         0.012237     -0.010599      0.027004
      4.92810     -0.00000      2.50941         0.006820      0.001181     -0.033676
      9.13762     -5.79389      2.50411         0.013611      0.000452     -0.026347
     13.34713     -0.00000      2.49881         0.002633     -0.004630     -0.024662
      0.71859     -5.79389      2.51471        -0.018798      0.016899     -0.013605
      6.54532     -5.79389     -4.49626        -0.031508     -0.005888     -0.032688
      4.47203     -5.79389      2.36912         0.004464      0.012385     -0.027280
      8.68154     -0.00000      2.36382        -0.030593      0.000715     -0.035370
      6.60825     -0.00000      9.22920        -0.032616      0.002400     -0.031347
      2.60678     -7.16562      3.94813        -0.005535      0.018148     -0.012483
      6.81629     -1.37174      3.94282        -0.008536      0.017386     -0.043890
      4.74300     -1.37174     10.80820        -0.007089      0.016382     -0.040281
      4.68007     -7.16562     -2.91725        -0.012007     -0.000181     -0.031227
      2.60678     -4.42215      3.94813        -0.007471      0.015654     -0.022466
      6.81629      1.37174      3.94282        -0.007061     -0.014553     -0.043408
     11.02581     -4.42215      3.93752         0.006098     -0.003727     -0.026647
      4.68007     -4.42215     -2.91725        -0.011496     -0.020014     -0.041192
      2.37574      0.00000      2.85236         0.013013      0.002255     -0.004660
      6.58525     -5.79389      2.84706        -0.000482      0.004793      0.001475
     10.79477      0.00000      2.84175         0.015220      0.000579     -0.003137
     -1.83377     -5.79389      2.85766         0.030951     -0.006726     -0.016486
      4.42548     -5.79389     -0.54307        -0.018703      0.008467      0.012374
      2.35219     -5.79389      6.32231        -0.001721     -0.004083     -0.016727
      6.56171      0.00000      6.31700        -0.004644     -0.002465     -0.007729
      4.48842     -0.00000     13.18238        -0.041355     -0.002287      0.007515
      2.48534     -0.00000      6.69295        -0.000048      0.003136     -0.004657
      6.69485     -5.79389      6.68765        -0.001087      0.002905     -0.005611
      0.34911     -5.79389     -0.16712         0.026872     -0.049841      0.018297
     -1.72418     -5.79389      6.69826         0.042088     -0.052254      0.015389
      4.63233     -2.83572      3.17296        -0.013719     -0.003257     -0.005310
      2.55904     -2.83572     10.03834        -0.009035      0.003450     -0.003382
     13.05136     -2.83572      3.16235        -0.012330      0.018650     -0.054853
      0.42281     -8.62960      3.17826         0.019614      0.014338     -0.055205
      4.63233     -8.75205      3.17296        -0.029317      0.011170     -0.007324
      8.84184     -2.95817      3.16766        -0.011895     -0.002740     -0.001628
      6.76855     -2.95817     10.03304        -0.006370     -0.006220     -0.009402
      0.42281     -2.95817      3.17826        -0.000842     -0.009012     -0.014216
      6.78404      0.00000      2.76371         0.056912     -0.009440      0.098354
      4.71075      0.00000      9.62909         0.044834     -0.013591      0.068397
      4.64782     -5.79388     -4.09637         0.059527      0.023915      0.073318
      2.57453     -5.79388      2.76901         0.041716     -0.126786     -0.010828
      2.26191     -8.70336      0.01152        -0.559149      0.663261      0.656101
      6.45996     -2.89891      0.01875         0.009977      0.003882     -0.044755
      4.38667     -2.89891      6.88413         0.018844      0.007804     -0.047758
      8.59619      2.89497      6.87883         0.011911      0.005705     -0.044445
      2.25045     -2.89497      0.02405         0.004545     -0.051020     -0.015968
      0.17716     -2.89497      6.88943         0.075538     -0.009069     -0.040087
     10.66948     -2.89497      0.01345         0.006673     -0.006765     -0.050955
      8.59619     -2.89497      6.87883         0.067219     -0.008834     -0.046969
 -----------------------------------------------------------------------------------
    total drift:                               -0.000195      0.009454     -0.004478
```

## Frequencies at the wave vectors that the supercell holds, in THz

(0.250, 0.250, 0.250): 1.35 1.51 1.72 1.82 1.95 2.11 2.18 2.24 2.41 2.45 2.69 2.90 2.96 3.09 3.44 3.51 3.66 3.68 4.00 4.12 4.31 4.51 4.72 4.84 4.97 5.42 5.86 6.09 6.38 6.62 6.97 7.26 7.43 7.79 8.08 8.37 8.94 9.08 9.36 9.78 10.12 10.39 10.96 11.10 11.82 11.83 12.14 12.45 12.63 12.96 13.23 14.02 15.77 16.10 18.77 19.30 20.04 21.61 21.67 22.74 22.93 23.38 23.76 26.11 26.64 26.98

(0.500, 0.500, 0.500): 1.43 2.07 2.21 2.38 2.46 2.48 2.51 2.59 2.69 2.80 2.91 2.93 3.18 3.30 3.31 3.38 3.43 3.57 3.60 3.64 4.22 4.25 4.44 4.56 4.89 5.14 5.63 5.78 6.15 6.95 7.25 7.39 7.89 8.05 8.51 8.83 9.08 9.08 9.31 9.66 10.40 10.43 11.19 11.28 11.61 11.89 12.41 12.44 12.48 12.79 13.00 13.68 15.72 16.15 17.58 19.08 19.42 21.30 21.67 22.00 23.03 23.49 24.10 26.13 26.34 27.30
